# Thermal expansion and heat capacity: Na15TaVSbO15, polymorph S8

The nominal charges in Na15TaVSbO15 are Na +1, Ta +5, V +5, Sb +5 and O -2.

Thermal expansion and heat capacity of polymorph S8, from harmonic phonons in the learned potential
| At 300 K | Value | Error bar | The bar covers |
| --- | --- | --- | --- |
| Volume expansion, first order (10⁻⁶/K) | 49.4 | ±13.4 | supercell, mesh and strain; the two theories |
| Volume expansion, quasi-harmonic over volume (10⁻⁶/K) | 62.6 | ±13.2 | the two theories; the fit's range |
| Grüneisen parameter, αBV/Cv | 1.04 | ±0.28 | supercell, mesh and strain; the two theories |
| Cp (J/(K mol of atoms)) | 20.67 | ±0.18 | supercell, mesh and strain; the expansion's bar |
| Vibrational entropy (J/(K mol of atoms)) | 21.62 | ±0.07 | supercell, mesh and strain |
| Static bulk modulus (GPa) | 53.6 | ±0.1 | supercell, mesh and strain |
| Bulk modulus, quasi-harmonic over volume (GPa) | 46.9 | ±0.3 | the fit's range |
| Cp (J/(g K)) | 0.727 | ±0.006 | supercell, mesh and strain; the expansion's bar |
| Debye temperature of the hot limit, from the mean square frequency (K) | 665 | not calculated | nothing |

Linear expansion of S8 at 300 K, to first order (10⁻⁶/K)
| Run | Along a | Along b | Along c | Least principal value | Middle | Greatest |
| --- | --- | --- | --- | --- | --- | --- |
| Main | 13.4 | 18.0 | 19.9 | 10.4 | 18.0 | 21.0 |
| Repeated with other settings | 13.2 | 19.1 | 20.6 | 12.0 | 18.3 | 21.2 |

Against temperature
| T (K) | Volume expansion, first order (10⁻⁶/K) | Volume expansion, quasi-harmonic over volume (10⁻⁶/K) | Cp, first order (J/(g K)) | Bulk modulus, quasi-harmonic over volume (GPa) |
| --- | --- | --- | --- | --- |
| 100 | 22.7 | 28.5 | 0.316 | 50.7 |
| 200 | 41.9 | 51.5 | 0.597 | 48.9 |
| 300 | 49.4 | 62.6 | 0.727 | 46.9 |
| 400 | 52.7 | 70.0 | 0.793 | 44.8 |
| 600 | 55.4 | 82.5 | 0.857 | 40.2 |
| 900 | 56.8 | 105.6 | 0.900 | 32.9 |

Sources of the error bar on the first-order volume expansion of S8, added in quadrature
| Source | Arithmetic | Change (10⁻⁶/K) |
| --- | --- | --- |
| supercell, mesh and strain | 51.47 − 49.37 | 2.10 |
| the two theories | 62.59 − 49.37 | 13.22 |

Limits and warnings
No bar covers anharmonicity beyond the quasi-harmonic level or the functional's error.
For Na in S8 42% of the rms force isn't harmonic at 600 K, so that element's motion is rough from there.
No separate long-range electric term is added to the phonons, so the splitting of longitudinal from transverse optical modes is missing at Γ and rough near it.
Values above room temperature assume that the phase survives.

Wall time and hardware
The relaxation and the phonons at rest, under strain and at each volume, with their tests, in the learned potential, for S8 (33 atoms in the cell): 39 s on one H100 and 20 CPU cores, both shared with up to five other calculations.
